# Thermal expansion and heat capacity: GdTlSnS4, polymorph S16

The nominal charges in GdTlSnS4 are Gd +3, Tl +1, Sn +4 and S -2.

Thermal expansion and heat capacity of polymorph S16, from harmonic phonons in the learned potential
| At 300 K | Value | Error bar | The bar covers |
| --- | --- | --- | --- |
| Volume expansion, first order (10⁻⁶/K) | 34.8 | ±0.6 | supercell, mesh and strain; the two theories |
| Volume expansion, quasi-harmonic over volume (10⁻⁶/K) | 35.4 | ±0.9 | the two theories; the fit's range |
| Grüneisen parameter, αBV/Cv | 1.06 | ±0.02 | supercell, mesh and strain; the two theories |
| Cp (J/(K mol of atoms)) | 23.35 | ±0.01 | supercell, mesh and strain; the expansion's bar |
| Vibrational entropy (J/(K mol of atoms)) | 35.86 | ±0.01 | supercell, mesh and strain |
| Static bulk modulus (GPa) | 48.9 | ±0.1 | supercell, mesh and strain |
| Bulk modulus, quasi-harmonic over volume (GPa) | 50.3 | ±1.9 | the fit's range |
| Cp (J/(g K)) | 0.269 | ±0.001 | supercell, mesh and strain; the expansion's bar |
| Debye temperature of the hot limit, from the mean square frequency (K) | 382 | not calculated | nothing |

Linear expansion of S16 at 300 K, to first order (10⁻⁶/K)
| Run | Along a | Along b | Along c | Least principal value | Middle | Greatest |
| --- | --- | --- | --- | --- | --- | --- |
| Main | 9.9 | 11.4 | 13.5 | 9.9 | 11.4 | 13.5 |
| Repeated with other settings | 9.7 | 11.8 | 13.2 | 9.7 | 11.8 | 13.2 |

Against temperature
| T (K) | Volume expansion, first order (10⁻⁶/K) | Volume expansion, quasi-harmonic over volume (10⁻⁶/K) | Cp, first order (J/(g K)) | Bulk modulus, quasi-harmonic over volume (GPa) |
| --- | --- | --- | --- | --- |
| 100 | 24.7 | 26.4 | 0.175 | 51.7 |
| 200 | 32.4 | 33.6 | 0.245 | 51.0 |
| 300 | 34.8 | 35.4 | 0.269 | 50.3 |
| 400 | 35.7 | 35.7 | 0.279 | 49.6 |
| 600 | 36.4 | 35.1 | 0.288 | 48.6 |
| 900 | 36.7 | 33.1 | 0.294 | 47.7 |

Sources of the error bar on the first-order volume expansion of S16, added in quadrature
| Source | Arithmetic | Change (10⁻⁶/K) |
| --- | --- | --- |
| supercell, mesh and strain | 34.78 − 34.76 | 0.02 |
| the two theories | 35.39 − 34.76 | 0.63 |

Limits and warnings
No bar covers anharmonicity beyond the quasi-harmonic level or the functional's error.
For these phonons DFT's structure of S16 was relaxed afresh in the learned potential, which changed it by −1.6% in volume and up to 1.72 Å in an atom's place. The phonons are those of the result, which can differ from the search's structure too.
The potential has no spins, so magnetic order, its heat capacity and its coupling to the lattice are left out.
For Tl in S16 41% of the rms force isn't harmonic at 300 K, so that element's motion is rough from there.
No separate long-range electric term is added to the phonons, so the splitting of longitudinal from transverse optical modes is missing at Γ and rough near it.
Values above room temperature assume that the phase survives.

Wall time and hardware
The relaxation and the phonons at rest, under strain and at each volume, with their tests, in the learned potential, for S16 (28 atoms in the cell): 112 s on one H100 and 20 CPU cores, both shared with up to five other calculations.


Relaxed in the learned potential, S16 has the same structure as S1 and S2, with no atom over 0.01 Å from its counterpart. So these
  values are that one structure's, and can't tell those polymorphs apart.

The route over volume fits a parabola to the phonons' free energy and entropy. On the same volumes, other polynomials give:
| T (K) | Fit | Volume expansion (10⁻⁶/K) | Bulk modulus (GPa) |
| --- | --- | --- | --- |
| 300 | Parabola, as above | 35.4 | 50.3 |
| 300 | Cubic | 37.1 | 47.2 |
| 300 | Quartic | 39.4 | 45.9 |
So these quasi-harmonic values hang on the fit's order, which no bar covers. The higher orders also follow the noise more, so they
  don't replace the parabola's.